# The study of a defect in HSE06 for S2: ErAs3O9

Its self-consistent runs, the preliminary ones and those for corrections included. Energies and band edges depend on the cutoff and k-points, and different programs and functionals share no zero. A gap that is reported also takes in k-points off these meshes
| Program | Functional | Cutoff (eV) | Cell | Å³/atom | k-points | Energy (eV) | Band edges on its mesh (eV) | Pressure (GPa) | Largest force (eV/Å) |
| --- | --- | --- | --- | --- | --- | --- | --- | --- | --- |
| VASP | r2scan (4f in the core) | 600 | Er2As6O18 | 11.323 | 10 | −312.20342 |  | 1.268 | 0.0420 |
| VASP | r2scan (4f in the core) | 600 | Er2As6O18 | 11.323 | 27 | −312.20391 |  | 1.291 | 0.0402 |
| VASP | r2scan (4f in the core) | 600 | Er2As6O18 | 11.323 | 27 | −312.20390 |  | 1.280 | 0.0462 |
| VASP | r2scan (4f in the core) | 600 | Er2As6O18 | 11.323 | 27 | −312.20390 |  | 1.279 | 0.0463 |
| Our DFT code | hse06 (4f in the core) | 500 | Er2As6O18 | 11.323 | 10 | −49066.36290 | 6.6102 12.2569 |  |  |
| VASP | r2scan (4f in the core) | 600 | Er2As6O18 | 11.323 | 14 | −312.20368 |  | 1.289 | 0.0402 |
| VASP | r2scan (4f in the core) | 420 | Er2As6O18 | 11.323 | 14 | −312.12483 |  | −1.896 | 0.0735 |
| VASP | r2scan+rvv10 (4f in the core) | 420 | Er2As6O18 | 11.323 | 14 | −307.93987 |  | −2.938 | 0.0787 |
| VASP | hse06 (4f in the core) | 420 | Er2As6O18 | 11.323 | 3 | −215.55748 |  |  |  |
| Our DFT code | hse06 (4f in the core) | 500 | Er2As6O18 | 11.323 | 3 | −49066.36007 | 6.6103 12.2583 |  |  |
| Our DFT code | pbesol (4f in the core) | 500 | Er2As6O18 | 11.323 | 10 | −55579.88611 | 7.6793 11.1558 | 2.673 | 0.2644 |
| Our DFT code | pbesol (4f in the core) | 500 | Er2As6O18 | 11.323 | 27 | −55579.88629 | 7.6793 11.1558 | 2.673 | 0.2644 |
| Our DFT code | pbesol (4f in the core) | 500 | Er2As6O18 | 11.323 | 27 | −55579.88629 | 7.6793 11.1558 |  |  |
| Our DFT code | pbesol (4f in the core) | 500 | Er2As6O18 | 11.323 | 19 | −55579.88615 | 7.6793 11.1558 |  |  |

Its other runs
| Program | Run | Functional | Cutoff or basis | Atoms | k-mesh | Charge | Energy (eV) | Levels round the gap (eV) |
| --- | --- | --- | --- | --- | --- | --- | --- | --- |
| VASP | supercell | pbesol | 300 eV | 78 | one point |  | −537.17247 | 2.752 2.773 6.552 6.883 |
| VASP | supercell | pbesol | 300 eV | 77 | one point | +2 | −537.72168 | 2.722 2.759 5.465 6.200 |
| VASP | supercell | pbesol | 300 eV | 77 | one point | +2 | −537.13945 | 2.746 2.778 5.770 6.571 |
| VASP | supercell | pbesol | 300 eV | 77 | one point | +2 | −537.16631 | 2.748 2.787 5.704 6.491 |
| VASP | supercell | pbesol | 300 eV | 77 | one point |  | −529.16570 | 2.715 3.387 5.447 6.524 |
| VASP | supercell | pbesol | 300 eV | 77 | one point |  | −529.16687 | 2.715 3.396 5.455 6.523 |
| VASP | supercell | pbesol | 300 eV | 77 | one point | -2 | −519.27440 | 3.386 4.512 6.597 6.874 |
| VASP | supercell | pbesol | 300 eV | 77 | one point | -2 | −519.27466 | 3.393 4.510 6.595 6.871 |
| VASP | supercell | pbesol | 300 eV | 77 | one point | -1 | −524.06391 | 3.321 4.766 6.572 6.858; 2.743 3.540 5.094 6.579 |
| VASP | supercell | pbesol | 300 eV | 77 | one point | -1 | −524.06232 | 3.322 4.788 6.572 6.862; 2.740 3.542 5.117 6.579 |
| VASP | supercell | pbesol | 300 eV | 77 | one point | -1 | −524.06342 | 3.327 4.774 6.573 6.860; 2.741 3.546 5.102 6.580 |
| VASP | supercell | pbesol | 300 eV | 77 | one point | +1 | −533.04729 | 2.722 3.908 5.405 6.518; 2.686 2.727 4.549 5.746 |
| VASP | supercell | pbesol | 300 eV | 77 | one point | +1 | −533.04650 | 2.724 3.900 5.379 6.522; 2.696 2.728 4.541 5.723 |
| VASP | supercell | pbesol | 300 eV | 77 | one point | +1 | −533.04802 | 2.722 3.918 5.425 6.520; 2.679 2.727 4.564 5.756 |
| VASP | supercell | r2scan+rvv10 | 420 eV | 78 | one point |  | −923.77906 | 2.026 2.036 6.615 6.956 |
| VASP | supercell | r2scan+rvv10 | 420 eV | 77 | one point | +2 | −922.63561 | 1.990 2.025 5.460 6.273 |
| VASP | supercell | r2scan+rvv10 | 420 eV | 77 | one point |  | −914.63498 | 1.991 2.868 5.323 6.641 |
| VASP | supercell | r2scan+rvv10 | 420 eV | 77 | one point | -2 | −905.50764 | 2.844 4.011 6.688 6.966 |
| VASP | supercell | r2scan+rvv10 | 420 eV | 77 | one point | -1 | −909.91240 | 2.787 4.257 6.655 6.949; 2.001 3.118 4.938 6.665 |
| VASP | supercell | r2scan+rvv10 | 420 eV | 77 | one point | +1 | −918.26712 | 1.990 3.434 5.208 6.589; 1.958 1.995 4.630 5.804 |
| VASP | supercell | pbesol | 300 eV | 78 | one point |  | −537.17113 | 2.757 2.775 6.553 6.883 |
| VASP | supercell | hse06 | 420 eV | 77 | one point | +2 | −645.06894 | 1.139 1.177 5.908 6.744 |
| VASP | supercell | hse06 | 420 eV | 78 | one point |  | −647.12588 | 1.170 1.179 7.051 7.403 |
| VASP | supercell | hse06 | 420 eV | 77 | one point | +1 | −640.48058 | 1.139 3.043 5.523 7.030; 1.105 1.144 4.966 6.249 |
| VASP | supercell | hse06 | 420 eV | 77 | one point |  | −636.81451 | 1.136 2.390 5.654 7.031 |
| VASP | supercell | hse06 | 420 eV | 77 | one point | -1 | −632.04839 | 2.160 3.804 7.099 7.402; 1.157 2.689 5.163 7.108 |
| VASP | supercell | hse06 | 420 eV | 77 | one point | -2 | −627.70863 | 2.241 3.516 7.134 7.421 |
